# The linear electro-optic effect: Zn3Ag2As2O9, polymorph S1

The nominal charges in Zn3Ag2As2O9 are Zn +2, Ag +1, As +5 and O -2.

The modes are from r²SCAN+rVV10, and the response to a field from r²SCAN, in our DFT code.

A field changes the inverse of ε∞ by r times the field, which is the linear electro-optic effect. In a field too fast for the crystal to change its shape, r has two parts. The electrons' is −4d/n⁴ along a principal axis, from the second-harmonic tensor d that was calculated with the piezoelectricity. In pm/V, with the light's pairs xx, yy, zz, yz, xz and xy as rows and the field along x, y and z as columns, it is:

```
 0.549   0.353  -0.540
-0.147  -0.348   0.222
 0.954  -0.134  -1.044
 0.120   0.222  -0.136
-0.524   0.121   0.978
 0.355  -0.151   0.132
```

The ions' part comes from modes that both carry a dipole p and have a Raman tensor R. A field E moves the mode by p·E/ω², which changes ε∞ by 4πR/V times that. The dipoles and tensors are those calculated for the infrared and Raman spectra. Each mode gives the following to r₁₁, the largest entry of the whole, and to its own largest entry, in pm/V:

| cm⁻¹ | Symmetry | Size of p (e/√amu) | Size of R (Å²/√amu) | To r₁₁ | Its largest |
| --- | --- | --- | --- | --- | --- |
| 45.5 | A | 0.1337 | 0.117 | 0.0888 | 0.4185 |
| 57.1 | A | 0.0148 | 0.149 | 0.0003 | 0.0378 |
| 72.3 | A | 0.0900 | 0.160 | 0.0600 | 0.1275 |
| 82.8 | A | 0.1417 | 0.231 | 0.1476 | 0.2238 |
| 92.1 | A | 0.1406 | 0.246 | -0.0121 | 0.3037 |
| 100.9 | A | 0.2027 | 0.204 | 0.0059 | 0.2823 |
| 106.2 | A | 0.0996 | 0.086 | 0.0091 | 0.0447 |
| 124.1 | A | 0.0329 | 0.191 | 0.0102 | 0.0257 |
| 127.4 | A | 0.1812 | 0.206 | 0.0031 | 0.1392 |
| 130.4 | A | 0.1983 | 0.208 | -0.0837 | 0.1390 |
| 144.7 | A | 0.1466 | 0.342 | 0.0101 | 0.1361 |
| 147.4 | A | 0.3013 | 0.364 | 0.1103 | 0.3625 |
| 149.5 | A | 0.2950 | 0.170 | 0.0192 | 0.1085 |
| 158.3 | A | 0.2853 | 0.245 | -0.0175 | 0.2067 |
| 175.6 | A | 0.5317 | 0.395 | 0.0301 | 0.3120 |
| 190.7 | A | 0.3305 | 0.385 | 0.2180 | 0.2192 |
| 201.0 | A | 0.2621 | 0.190 | -0.0017 | 0.0631 |
| 216.7 | A | 0.3291 | 0.230 | -0.0346 | 0.1387 |
| 229.9 | A | 0.4538 | 0.427 | -0.0395 | 0.3026 |
| 235.5 | A | 0.3005 | 0.476 | -0.0172 | 0.2097 |
| 243.7 | A | 0.2395 | 0.466 | 0.0008 | 0.1202 |
| 255.9 | A | 0.3372 | 0.774 | 0.0572 | 0.2581 |
| 263.2 | A | 0.2815 | 1.077 | 0.0158 | 0.2578 |
| 291.4 | A | 0.1835 | 0.423 | 0.0023 | 0.0549 |
| 308.9 | A | 0.2564 | 0.558 | 0.0121 | 0.0909 |
| 324.3 | A | 0.5036 | 0.205 | 0.0104 | 0.0409 |
| 363.7 | A | 0.3426 | 0.726 | 0.0041 | 0.1332 |
| 375.0 | A | 0.4068 | 0.717 | 0.0003 | 0.1091 |
| 376.9 | A | 0.6454 | 1.074 | 0.0010 | 0.1790 |
| 396.7 | A | 0.2848 | 1.073 | 0.0799 | 0.1383 |
| 408.3 | A | 0.2916 | 1.449 | 0.0014 | 0.0984 |
| 425.4 | A | 0.4640 | 1.251 | -0.1177 | 0.1462 |
| 465.4 | A | 0.4972 | 1.231 | 0.2310 | 0.2310 |
| 476.5 | A | 0.5297 | 1.246 | 0.0108 | 0.1503 |
| 504.7 | A | 0.5518 | 0.762 | -0.0049 | 0.1171 |
| 541.8 | A | 0.3016 | 1.017 | 0.0099 | 0.0891 |
| 641.6 | A | 0.7581 | 0.583 | -0.0179 | 0.0478 |
| 743.5 | A | 0.7847 | 2.258 | 0.1788 | 0.1788 |
| 749.3 | A | 1.0993 | 1.285 | -0.0429 | 0.1297 |
| 774.2 | A | 0.5289 | 3.345 | -0.1949 | 0.1949 |
| 793.5 | A | 0.1957 | 2.169 | -0.0001 | 0.0352 |
| 806.8 | A | 0.4873 | 6.200 | -0.2372 | 0.2372 |
| 811.4 | A | 0.7037 | 2.147 | 0.0245 | 0.1532 |
| 824.3 | A | 0.4597 | 6.396 | 0.1351 | 0.2781 |
| 871.6 | A | 0.6553 | 4.653 | -0.0047 | 0.3831 |

Together with the electrons' part, the tensor at zero strain is:

```
 1.210   0.619  -0.480
 0.207   0.902   0.104
 0.712  -0.084  -0.969
 0.104  -0.526  -0.428
-0.386   0.519   0.648
 0.257  -0.248   0.138
```

So r₁₁ is 0.549 from the electrons plus 0.662 from the ions, or 1.210 pm/V. The estimate for d gives an error of 0.009, an error of 0.352 Å² in each atom's Raman slopes 0.196, the tests of the frequencies 0.000 and the error of ε∞ 0.002, which is 0.197 in quadrature. A slow field also strains the crystal, which adds a part that isn't included. The light's frequency is taken as zero.

The error bars are numerical, and rounded up. They leave out the functional's own error, which is usually the larger, and all effects of temperature.
